# Thermodynamic integration for F2-1: Mg3Ga2B4O12

Its self-consistent runs, the preliminary ones and those for corrections included. Energies and band edges depend on the cutoff and k-points, and different programs and functionals share no zero
| Program | Functional | Cutoff (eV) | Cell | Å³/atom | k-points | Energy (eV) | Pressure (GPa) | Largest force (eV/Å) |
| --- | --- | --- | --- | --- | --- | --- | --- | --- |
| VASP | r2scan+rvv10 | 600 | Mg9Ga6B12O36 | 8.777 | 14 | −564.66099 | −0.126 | 0.0318 |
| VASP | r2scan+rvv10 | 600 | Mg9Ga6B12O36 | 9.171 | 6 | −557.21538 | −3.805 | 7.1373 |
| VASP | r2scan+rvv10 | 600 | Mg18Ga12B24O72 | 8.899 | 3 | −1112.34959 | 1.934 | 6.5534 |
| VASP | r2scan+rvv10 | 600 | Mg18Ga12B24O72 | 11.973 | 3 | −1070.35827 | −1.306 | 8.2040 |
| VASP | r2scan+rvv10 | 600 | Mg18Ga12B24O72 | 9.379 | 3 | −1105.51148 | −4.993 | 7.6466 |
| VASP | r2scan+rvv10 | 600 | Mg9Ga6B12O36 | 8.758 | 6 | −558.77508 | 2.624 | 4.7602 |
| VASP | r2scan+rvv10 | 600 | Mg18Ga12B24O72 | 9.835 | 3 | −1081.87541 | −2.214 | 10.7287 |
| VASP | r2scan+rvv10 | 600 | Mg18Ga12B24O72 | 13.267 | 3 | −1041.88739 | −6.892 | 9.7271 |
| VASP | r2scan+rvv10 | 600 | Mg18Ga12B24O72 | 9.572 | 3 | −1102.10736 | −3.661 | 7.0410 |
| VASP | r2scan+rvv10 | 600 | Mg9Ga6B12O36 | 12.076 | 6 | −527.37320 | −3.163 | 9.1429 |
| VASP | r2scan+rvv10 | 600 | Mg18Ga12B24O72 | 15.848 | 3 | −1018.83072 | −5.627 | 10.5121 |
| VASP | r2scan+rvv10 | 600 | Mg18Ga12B24O72 | 8.666 | 3 | −1123.39870 | 4.274 | 3.1121 |
| VASP | r2scan+rvv10 | 600 | Mg18Ga12B24O72 | 13.094 | 3 | −1027.69328 | −5.039 | 12.4772 |
| VASP | r2scan+rvv10 | 600 | Mg9Ga6B12O36 | 9.335 | 6 | −550.48380 | −2.943 | 5.4756 |
